# Phonons of S7 in DFT: Rb3Sb5Br28

Calculated with VASP (r²SCAN+rVV10) and phonopy.

## The displacements

| Run | Atom | Displacement (Å) | Energy above the undisplaced cell (meV) | Restoring force over displacement (eV/Å²) | Electronic steps |
| --- | --- | --- | --- | --- | --- |
| 1 | Br 1 | −0.0200 −0.0000 0.0000 | 0.73 | 2.905 | 17 |
| 2 | Br 1 | 0.0067 0.0062 −0.0178 | 1.16 | 4.585 | 15 |
| 3 | Br 1 | 0.0063 −0.0190 −0.0001 | 0.63 | 2.584 | 16 |
| 4 | Br 2 | −0.0200 −0.0000 0.0000 | 0.44 | 1.844 | 15 |
| 5 | Br 2 | 0.0067 0.0062 −0.0178 | 0.66 | 3.082 | 15 |
| 6 | Br 2 | 0.0063 −0.0190 −0.0001 | 1.26 | 7.816 | 16 |
| 7 | Br 3 | −0.0200 −0.0000 0.0000 | 0.51 | 2.153 | 17 |
| 8 | Br 3 | 0.0067 0.0062 −0.0178 | 0.66 | 3.562 | 20 |
| 9 | Br 3 | 0.0063 −0.0190 −0.0001 | 0.61 | 3.113 | 18 |
| 10 | Br 4 | −0.0200 −0.0000 0.0000 | 0.33 | 2.020 | 16 |
| 11 | Br 4 | 0.0067 0.0062 −0.0178 | 0.99 | 4.974 | 16 |
| 12 | Br 4 | 0.0063 −0.0190 −0.0001 | 0.04 | 2.513 | 16 |
| 13 | Br 5 | −0.0200 −0.0000 0.0000 | 0.90 | 4.540 | 15 |
| 14 | Br 5 | 0.0067 0.0062 −0.0178 | 1.04 | 5.740 | 15 |
| 15 | Br 5 | 0.0063 −0.0190 −0.0001 | 0.85 | 2.862 | 15 |
| 16 | Br 6 | −0.0200 −0.0000 0.0000 | 0.92 | 5.795 | 15 |
| 17 | Br 6 | 0.0067 0.0062 −0.0178 | 1.24 | 5.782 | 17 |
| 18 | Br 6 | 0.0063 −0.0190 −0.0001 | 0.85 | 3.056 | 16 |
| 19 | Br 7 | −0.0200 −0.0000 0.0000 | 1.27 | 7.109 | 16 |
| 20 | Br 7 | 0.0067 0.0062 −0.0178 | 0.36 | 1.229 | 16 |
| 21 | Br 7 | 0.0063 −0.0190 −0.0001 | 0.00 | 1.433 | 16 |
| 22 | Br 8 | −0.0200 −0.0000 0.0000 | 1.31 | 5.474 | 15 |
| 23 | Br 8 | 0.0067 0.0062 −0.0178 | 0.41 | 2.545 | 16 |
| 24 | Br 8 | 0.0063 −0.0190 −0.0001 | 1.20 | 5.981 | 16 |
| 25 | Br 9 | −0.0200 −0.0000 0.0000 | 0.28 | 2.058 | 16 |
| 26 | Br 9 | 0.0067 0.0062 −0.0178 | 0.99 | 4.926 | 19 |
| 27 | Br 9 | 0.0063 −0.0190 −0.0001 | 0.54 | 3.219 | 14 |
| 28 | Br 10 | −0.0200 −0.0000 0.0000 | 0.46 | 1.666 | 17 |
| 29 | Br 10 | 0.0067 0.0062 −0.0178 | 1.64 | 9.494 | 16 |
| 30 | Br 10 | 0.0063 −0.0190 −0.0001 | 0.84 | 1.597 | 23 |
| 31 | Br 11 | −0.0200 −0.0000 0.0000 | 0.30 | 1.954 | 16 |
| 32 | Br 11 | 0.0067 0.0062 −0.0178 | 1.03 | 4.938 | 15 |
| 33 | Br 11 | 0.0063 −0.0190 −0.0001 | 0.71 | 2.811 | 16 |
| 34 | Br 12 | −0.0200 −0.0000 0.0000 | 0.81 | 4.987 | 16 |
| 35 | Br 12 | 0.0067 0.0062 −0.0178 | 0.43 | 1.838 | 19 |
| 36 | Br 12 | 0.0063 −0.0190 −0.0001 | 1.58 | 6.587 | 16 |
| 37 | Br 13 | −0.0200 −0.0000 0.0000 | 0.60 | 3.999 | 18 |
| 38 | Br 13 | 0.0067 0.0062 −0.0178 | 1.15 | 5.004 | 15 |
| 39 | Br 13 | 0.0063 −0.0190 −0.0001 | 0.60 | 2.706 | 28 |
| 40 | Br 14 | −0.0200 −0.0000 0.0000 | 1.04 | 5.220 | 19 |
| 41 | Br 14 | 0.0067 0.0062 −0.0178 | 1.06 | 2.211 | 14 |
| 42 | Br 14 | 0.0063 −0.0190 −0.0001 | 1.05 | 6.657 | 17 |
| 43 | Br 15 | −0.0200 −0.0000 0.0000 | 1.88 | 10.039 | 21 |
| 44 | Br 15 | 0.0067 0.0062 −0.0178 | 0.31 | 2.818 | 15 |
| 45 | Br 15 | 0.0063 −0.0190 −0.0001 | 0.97 | 2.177 | 16 |
| 46 | Br 16 | −0.0200 −0.0000 0.0000 | 0.93 | 4.668 | 15 |
| 47 | Br 16 | 0.0067 0.0062 −0.0178 | 0.87 | 4.394 | 15 |
| 48 | Br 16 | 0.0063 −0.0190 −0.0001 | 0.61 | 2.962 | 16 |
| 49 | Br 17 | −0.0200 −0.0000 0.0000 | 0.61 | 4.057 | 21 |
| 50 | Br 17 | 0.0067 0.0062 −0.0178 | 0.18 | 2.084 | 16 |
| 51 | Br 17 | 0.0063 −0.0190 −0.0001 | 1.79 | 8.152 | 15 |
| 52 | Br 18 | −0.0200 −0.0000 0.0000 | 1.91 | 8.956 | 16 |
| 53 | Br 18 | 0.0067 0.0062 −0.0178 | 0.72 | 3.510 | 15 |
| 54 | Br 18 | 0.0063 −0.0190 −0.0001 | 0.13 | 3.390 | 18 |
| 55 | Br 19 | −0.0200 −0.0000 0.0000 | 0.43 | 1.920 | 17 |
| 56 | Br 19 | 0.0067 0.0062 −0.0178 | 1.06 | 5.525 | 22 |
| 57 | Br 19 | 0.0063 −0.0190 −0.0001 | 0.24 | 1.264 | 15 |
| 58 | Br 20 | −0.0200 −0.0000 0.0000 | 0.90 | 4.001 | 16 |
| 59 | Br 20 | 0.0067 0.0062 −0.0178 | 0.90 | 5.154 | 16 |
| 60 | Br 20 | 0.0063 −0.0190 −0.0001 | 0.87 | 3.995 | 15 |
| 61 | Br 21 | −0.0200 −0.0000 0.0000 | 1.71 | 5.641 | 15 |
| 62 | Br 21 | 0.0067 0.0062 −0.0178 | 0.26 | 1.644 | 15 |
| 63 | Br 21 | 0.0063 −0.0190 −0.0001 | 0.93 | 7.227 | 15 |
| 64 | Br 22 | −0.0200 −0.0000 0.0000 | 0.76 | 4.239 | 16 |
| 65 | Br 22 | 0.0067 0.0062 −0.0178 | 0.47 | 2.282 | 18 |
| 66 | Br 22 | 0.0063 −0.0190 −0.0001 | 1.36 | 6.597 | 18 |
| 67 | Br 23 | −0.0200 −0.0000 0.0000 | 0.54 | 2.164 | 15 |
| 68 | Br 23 | 0.0067 0.0062 −0.0178 | 0.88 | 5.132 | 15 |
| 69 | Br 23 | 0.0063 −0.0190 −0.0001 | 0.77 | 2.084 | 17 |
| 70 | Br 24 | −0.0200 −0.0000 0.0000 | 1.15 | 5.468 | 15 |
| 71 | Br 24 | 0.0067 0.0062 −0.0178 | 1.22 | 5.722 | 15 |
| 72 | Br 24 | 0.0063 −0.0190 −0.0001 | 0.49 | 2.711 | 14 |
| 73 | Br 25 | −0.0200 −0.0000 0.0000 | 0.71 | 4.507 | 15 |
| 74 | Br 25 | 0.0067 0.0062 −0.0178 | 1.10 | 4.935 | 16 |
| 75 | Br 25 | 0.0063 −0.0190 −0.0001 | 0.27 | 2.815 | 15 |
| 76 | Br 26 | −0.0200 −0.0000 0.0000 | 1.29 | 5.086 | 16 |
| 77 | Br 26 | 0.0067 0.0062 −0.0178 | 0.29 | 1.105 | 16 |
| 78 | Br 26 | 0.0063 −0.0190 −0.0001 | 0.39 | 2.486 | 15 |
| 79 | Br 27 | −0.0200 −0.0000 0.0000 | 1.00 | 5.280 | 15 |
| 80 | Br 27 | 0.0067 0.0062 −0.0178 | 0.00 | 2.853 | 15 |
| 81 | Br 27 | 0.0063 −0.0190 −0.0001 | 1.64 | 6.138 | 21 |
| 82 | Br 28 | −0.0200 −0.0000 0.0000 | 1.13 | 5.530 | 15 |
| 83 | Br 28 | 0.0067 0.0062 −0.0178 | 0.43 | 1.738 | 16 |
| 84 | Br 28 | 0.0063 −0.0190 −0.0001 | 0.40 | 2.671 | 18 |
| 85 | Rb 29 | −0.0200 −0.0000 0.0000 | 0.23 | 1.169 | 15 |
| 86 | Rb 29 | 0.0067 0.0062 −0.0178 | 0.26 | 1.212 | 16 |
| 87 | Rb 29 | 0.0063 −0.0190 −0.0001 | 0.17 | 0.971 | 19 |
| 88 | Rb 30 | −0.0200 −0.0000 0.0000 | 0.29 | 1.352 | 16 |
| 89 | Rb 30 | 0.0067 0.0062 −0.0178 | 0.30 | 0.916 | 15 |
| 90 | Rb 30 | 0.0063 −0.0190 −0.0001 | 0.12 | 0.918 | 22 |
| 91 | Rb 31 | −0.0200 −0.0000 0.0000 | 0.15 | 1.038 | 16 |
| 92 | Rb 31 | 0.0067 0.0062 −0.0178 | 0.27 | 1.047 | 17 |
| 93 | Rb 31 | 0.0063 −0.0190 −0.0001 | 0.06 | 0.625 | 18 |
| 94 | Sb 32 | −0.0200 −0.0000 0.0000 | 3.24 | 14.607 | 19 |
| 95 | Sb 32 | 0.0067 0.0062 −0.0178 | 2.72 | 13.815 | 15 |
| 96 | Sb 32 | 0.0063 −0.0190 −0.0001 | 2.72 | 14.553 | 15 |
| 97 | Sb 33 | −0.0200 −0.0000 0.0000 | 1.67 | 9.872 | 14 |
| 98 | Sb 33 | 0.0067 0.0062 −0.0178 | 2.22 | 9.617 | 15 |
| 99 | Sb 33 | 0.0063 −0.0190 −0.0001 | 2.04 | 8.698 | 15 |
| 100 | Sb 34 | −0.0200 −0.0000 0.0000 | 2.52 | 13.966 | 16 |
| 101 | Sb 34 | 0.0067 0.0062 −0.0178 | 2.81 | 15.160 | 15 |
| 102 | Sb 34 | 0.0063 −0.0190 −0.0001 | 2.86 | 13.760 | 15 |
| 103 | Sb 35 | −0.0200 −0.0000 0.0000 | 2.75 | 13.853 | 15 |
| 104 | Sb 35 | 0.0067 0.0062 −0.0178 | 2.65 | 14.092 | 15 |
| 105 | Sb 35 | 0.0063 −0.0190 −0.0001 | 2.97 | 14.932 | 25 |
| 106 | Sb 36 | −0.0200 −0.0000 0.0000 | 2.33 | 11.129 | 15 |
| 107 | Sb 36 | 0.0067 0.0062 −0.0178 | 2.25 | 10.384 | 22 |
| 108 | Sb 36 | 0.0063 −0.0190 −0.0001 | 1.73 | 9.777 | 22 |
| 109 | Br 1 | 0.0200 0.0000 −0.0000 | 0.41 | 2.836 | 16 |
| 110 | Br 1 | −0.0067 −0.0062 0.0178 | 0.63 | 4.380 | 20 |
| 111 | Br 1 | −0.0063 0.0190 0.0001 | 0.40 | 2.513 | 16 |
| 112 | Br 2 | 0.0200 0.0000 −0.0000 | 0.30 | 1.838 | 14 |
| 113 | Br 2 | −0.0067 −0.0062 0.0178 | 0.57 | 3.082 | 19 |
| 114 | Br 2 | −0.0063 0.0190 0.0001 | 1.78 | 7.399 | 17 |
| 115 | Br 3 | 0.0200 0.0000 −0.0000 | 0.36 | 2.155 | 16 |
| 116 | Br 3 | −0.0067 −0.0062 0.0178 | 0.74 | 3.414 | 16 |
| 117 | Br 3 | −0.0063 0.0190 0.0001 | 0.62 | 3.014 | 16 |
| 118 | Br 4 | 0.0200 0.0000 −0.0000 | 0.47 | 1.993 | 15 |
| 119 | Br 4 | −0.0067 −0.0062 0.0178 | 1.04 | 5.144 | 15 |
| 120 | Br 4 | −0.0063 0.0190 0.0001 | 0.96 | 2.504 | 14 |
| 121 | Br 5 | 0.0200 0.0000 −0.0000 | 0.89 | 4.372 | 18 |
| 122 | Br 5 | −0.0067 −0.0062 0.0178 | 1.30 | 5.988 | 16 |
| 123 | Br 5 | −0.0063 0.0190 0.0001 | 0.28 | 2.768 | 16 |
| 124 | Br 6 | 0.0200 0.0000 −0.0000 | 1.35 | 5.560 | 16 |
| 125 | Br 6 | −0.0067 −0.0062 0.0178 | 1.16 | 6.129 | 16 |
| 126 | Br 6 | −0.0063 0.0190 0.0001 | 0.35 | 2.986 | 17 |
| 127 | Br 7 | 0.0200 0.0000 −0.0000 | 1.66 | 7.570 | 15 |
| 128 | Br 7 | −0.0067 −0.0062 0.0178 | 0.14 | 1.245 | 16 |
| 129 | Br 7 | −0.0063 0.0190 0.0001 | 0.56 | 1.411 | 17 |
| 130 | Br 8 | 0.0200 0.0000 −0.0000 | 0.83 | 5.234 | 15 |
| 131 | Br 8 | −0.0067 −0.0062 0.0178 | 0.61 | 2.510 | 16 |
| 132 | Br 8 | −0.0063 0.0190 0.0001 | 1.27 | 6.357 | 16 |
| 133 | Br 9 | 0.0200 0.0000 −0.0000 | 0.55 | 2.065 | 15 |
| 134 | Br 9 | −0.0067 −0.0062 0.0178 | 1.03 | 5.149 | 15 |
| 135 | Br 9 | −0.0063 0.0190 0.0001 | 0.77 | 3.304 | 14 |
| 136 | Br 10 | 0.0200 0.0000 −0.0000 | 0.20 | 1.629 | 19 |
| 137 | Br 10 | −0.0067 −0.0062 0.0178 | 2.02 | 8.741 | 20 |
| 138 | Br 10 | −0.0063 0.0190 0.0001 | −0.18 | 1.690 | 16 |
| 139 | Br 11 | 0.0200 0.0000 −0.0000 | 0.49 | 1.946 | 16 |
| 140 | Br 11 | −0.0067 −0.0062 0.0178 | 0.96 | 5.108 | 21 |
| 141 | Br 11 | −0.0063 0.0190 0.0001 | 0.42 | 2.820 | 16 |
| 142 | Br 12 | 0.0200 0.0000 −0.0000 | 1.23 | 5.192 | 15 |
| 143 | Br 12 | −0.0067 −0.0062 0.0178 | 0.31 | 1.874 | 25 |
| 144 | Br 12 | −0.0063 0.0190 0.0001 | 1.00 | 6.287 | 15 |
| 145 | Br 13 | 0.0200 0.0000 −0.0000 | 1.02 | 4.172 | 18 |
| 146 | Br 13 | −0.0067 −0.0062 0.0178 | 0.80 | 4.783 | 16 |
| 147 | Br 13 | −0.0063 0.0190 0.0001 | 0.48 | 2.706 | 16 |
| 148 | Br 14 | 0.0200 0.0000 −0.0000 | 1.01 | 5.023 | 16 |
| 149 | Br 14 | −0.0067 −0.0062 0.0178 | −0.17 | 2.274 | 16 |
| 150 | Br 14 | −0.0063 0.0190 0.0001 | 1.69 | 7.053 | 16 |
| 151 | Br 15 | 0.0200 0.0000 −0.0000 | 2.33 | 11.022 | 16 |
| 152 | Br 15 | −0.0067 −0.0062 0.0178 | 0.82 | 2.810 | 18 |
| 153 | Br 15 | −0.0063 0.0190 0.0001 | −0.12 | 2.001 | 15 |
| 154 | Br 16 | 0.0200 0.0000 −0.0000 | 0.90 | 4.435 | 16 |
| 155 | Br 16 | −0.0067 −0.0062 0.0178 | 0.93 | 4.628 | 15 |
| 156 | Br 16 | −0.0063 0.0190 0.0001 | 0.56 | 2.855 | 15 |
| 157 | Br 17 | 0.0200 0.0000 −0.0000 | 1.01 | 4.072 | 15 |
| 158 | Br 17 | −0.0067 −0.0062 0.0178 | 0.66 | 2.104 | 19 |
| 159 | Br 17 | −0.0063 0.0190 0.0001 | 1.39 | 7.700 | 17 |
| 160 | Br 18 | 0.0200 0.0000 −0.0000 | 1.49 | 8.035 | 15 |
| 161 | Br 18 | −0.0067 −0.0062 0.0178 | 0.68 | 3.435 | 16 |
| 162 | Br 18 | −0.0063 0.0190 0.0001 | 1.22 | 3.305 | 18 |
| 163 | Br 19 | 0.0200 0.0000 −0.0000 | 0.31 | 1.862 | 15 |
| 164 | Br 19 | −0.0067 −0.0062 0.0178 | 1.20 | 5.821 | 16 |
| 165 | Br 19 | −0.0063 0.0190 0.0001 | 0.27 | 1.268 | 20 |
| 166 | Br 20 | 0.0200 0.0000 −0.0000 | 0.72 | 4.095 | 16 |
| 167 | Br 20 | −0.0067 −0.0062 0.0178 | 1.11 | 4.924 | 16 |
| 168 | Br 20 | −0.0063 0.0190 0.0001 | 0.74 | 4.042 | 16 |
| 169 | Br 21 | 0.0200 0.0000 −0.0000 | 0.49 | 5.381 | 17 |
| 170 | Br 21 | −0.0067 −0.0062 0.0178 | 0.39 | 1.591 | 15 |
| 171 | Br 21 | −0.0063 0.0190 0.0001 | 2.05 | 7.667 | 19 |
| 172 | Br 22 | 0.0200 0.0000 −0.0000 | 0.97 | 4.355 | 22 |
| 173 | Br 22 | −0.0067 −0.0062 0.0178 | 0.44 | 2.268 | 16 |
| 174 | Br 22 | −0.0063 0.0190 0.0001 | 1.19 | 6.243 | 21 |
| 175 | Br 23 | 0.0200 0.0000 −0.0000 | 0.32 | 2.144 | 19 |
| 176 | Br 23 | −0.0067 −0.0062 0.0178 | 1.12 | 4.885 | 20 |
| 177 | Br 23 | −0.0063 0.0190 0.0001 | 0.07 | 2.117 | 19 |
| 178 | Br 24 | 0.0200 0.0000 −0.0000 | 1.10 | 5.735 | 17 |
| 179 | Br 24 | −0.0067 −0.0062 0.0178 | 1.02 | 5.477 | 16 |
| 180 | Br 24 | −0.0063 0.0190 0.0001 | 0.61 | 2.753 | 19 |
| 181 | Br 25 | 0.0200 0.0000 −0.0000 | 1.12 | 4.689 | 15 |
| 182 | Br 25 | −0.0067 −0.0062 0.0178 | 0.83 | 4.691 | 15 |
| 183 | Br 25 | −0.0063 0.0190 0.0001 | 0.88 | 2.928 | 17 |
| 184 | Br 26 | 0.0200 0.0000 −0.0000 | 0.77 | 5.207 | 16 |
| 185 | Br 26 | −0.0067 −0.0062 0.0178 | 0.15 | 1.119 | 16 |
| 186 | Br 26 | −0.0063 0.0190 0.0001 | 0.61 | 2.494 | 14 |
| 187 | Br 27 | 0.0200 0.0000 −0.0000 | 1.15 | 5.503 | 15 |
| 188 | Br 27 | −0.0067 −0.0062 0.0178 | 1.13 | 2.849 | 16 |
| 189 | Br 27 | −0.0063 0.0190 0.0001 | 0.74 | 5.746 | 19 |
| 190 | Br 28 | 0.0200 0.0000 −0.0000 | 1.06 | 5.415 | 16 |
| 191 | Br 28 | −0.0067 −0.0062 0.0178 | 0.28 | 1.833 | 15 |
| 192 | Br 28 | −0.0063 0.0190 0.0001 | 0.68 | 2.737 | 14 |
| 193 | Rb 29 | 0.0200 0.0000 −0.0000 | 0.23 | 1.140 | 18 |
| 194 | Rb 29 | −0.0067 −0.0062 0.0178 | 0.24 | 1.233 | 15 |
| 195 | Rb 29 | −0.0063 0.0190 0.0001 | 0.22 | 0.966 | 17 |
| 196 | Rb 30 | 0.0200 0.0000 −0.0000 | 0.26 | 1.353 | 15 |
| 197 | Rb 30 | −0.0067 −0.0062 0.0178 | 0.05 | 0.908 | 15 |
| 198 | Rb 30 | −0.0063 0.0190 0.0001 | 0.20 | 0.819 | 16 |
| 199 | Rb 31 | 0.0200 0.0000 −0.0000 | 0.26 | 1.037 | 23 |
| 200 | Rb 31 | −0.0067 −0.0062 0.0178 | 0.15 | 1.074 | 17 |
| 201 | Rb 31 | −0.0063 0.0190 0.0001 | 0.20 | 0.713 | 16 |
| 202 | Sb 32 | 0.0200 0.0000 −0.0000 | 2.59 | 14.474 | 16 |
| 203 | Sb 32 | −0.0067 −0.0062 0.0178 | 2.81 | 13.878 | 15 |
| 204 | Sb 32 | −0.0063 0.0190 0.0001 | 3.11 | 14.673 | 17 |
| 205 | Sb 33 | 0.0200 0.0000 −0.0000 | 2.13 | 9.277 | 14 |
| 206 | Sb 33 | −0.0067 −0.0062 0.0178 | 1.74 | 10.189 | 16 |
| 207 | Sb 33 | −0.0063 0.0190 0.0001 | 1.52 | 9.163 | 15 |
| 208 | Sb 34 | 0.0200 0.0000 −0.0000 | 3.09 | 14.115 | 16 |
| 209 | Sb 34 | −0.0067 −0.0062 0.0178 | 3.25 | 15.090 | 19 |
| 210 | Sb 34 | −0.0063 0.0190 0.0001 | 2.63 | 13.694 | 14 |
| 211 | Sb 35 | 0.0200 0.0000 −0.0000 | 2.89 | 14.248 | 16 |
| 212 | Sb 35 | −0.0067 −0.0062 0.0178 | 2.96 | 13.974 | 16 |
| 213 | Sb 35 | −0.0063 0.0190 0.0001 | 2.98 | 14.733 | 15 |
| 214 | Sb 36 | 0.0200 0.0000 −0.0000 | 2.05 | 10.666 | 15 |
| 215 | Sb 36 | −0.0067 −0.0062 0.0178 | 1.87 | 10.180 | 18 |
| 216 | Sb 36 | −0.0063 0.0190 0.0001 | 2.23 | 10.168 | 15 |

## The run that the report quotes

```
DAV:  13    -0.566317054870E+03   -0.67778E-05   -0.11096E-04  5096   0.473E-02    0.936E-02
DAV:  14    -0.566317053564E+03    0.13059E-05   -0.37857E-05  3976   0.296E-02    0.401E-02
DAV:  15    -0.566317054619E+03   -0.10550E-05   -0.22856E-05  3976   0.227E-02    0.184E-02
DAV:  16    -0.566317055545E+03   -0.92575E-06   -0.13067E-05  3160   0.207E-02    0.337E-02
DAV:  17    -0.566317058153E+03   -0.26084E-05   -0.45655E-06  2288   0.202E-02    0.192E-02
DAV:  18    -0.566317059510E+03   -0.13571E-05   -0.25768E-06  2280   0.144E-02    0.336E-02
DAV:  19    -0.566317059721E+03   -0.21044E-06   -0.15265E-06  2072   0.166E-02
   1 F= -.56631706E+03 E0= -.56631706E+03  d E =-.306371E-25
```

```
  FREE ENERGIE OF THE ION-ELECTRON SYSTEM (eV)
  ---------------------------------------------------
  free  energy   TOTEN  =      -566.31705972 eV

  energy  without entropy=     -566.31705972  energy(sigma->0) =     -566.31705972
 POSITION                                       TOTAL-FORCE (eV/Angst)
 -----------------------------------------------------------------------------------
      2.24166     -7.13567     -7.79029        -0.007406      0.012024      0.023786
      0.06498     -1.06116     -8.80144         0.004211     -0.015886     -0.000700
      2.83208     -9.36322     -1.64236         0.004670      0.002746      0.000985
     -2.02564     -6.17905     -3.78242        -0.004302     -0.023857     -0.011935
      0.14109     -3.58434     -2.35316         0.000218      0.014904     -0.002296
      4.47136     -8.98590     -4.90369        -0.012119      0.009970      0.001793
     -2.08101     -3.89413     -9.68971        -0.008415     -0.018079     -0.002269
      0.25138      2.51299     -9.16257        -0.060258      0.046036     -0.030340
     -5.81960     -1.07827     -0.90707        -0.022435     -0.008392     -0.003231
     -0.66064     -3.40709     -6.09965         0.006271      0.028742     -0.000916
     -1.62155      0.59609     -6.15917        -0.004355      0.003758      0.001730
     -3.42521     -3.52735     -1.69232        -0.010209      0.009234      0.002609
     -3.31019     -7.00027     -0.50009        -0.012117      0.000180      0.007259
      0.37364      0.08157     -3.12804         0.001556     -0.017155      0.029592
     -2.94100     -6.69505     -7.11003        -0.009691      0.026182     -0.009378
      4.19383     -6.51362    -10.86394        -0.057149     -0.038578      0.015552
     -5.97459     -1.89141     -4.29257        -0.009773      0.004651     -0.015583
     -0.61628     -6.85733     -7.47455         0.007741     -0.023664     -0.000610
      3.55617     -3.34885     -7.67316         0.003540     -0.000048     -0.001470
      2.91479     -5.56342     -4.61738         0.003424      0.004664     -0.004158
      0.30055     -7.08493     -1.15013         0.028097     -0.015447      0.002343
      0.84125     -8.71686     -4.57605        -0.003862      0.003529      0.000145
      3.24981     -0.44686    -10.55326         0.005222      0.019347      0.004410
     -3.26216      0.25560     -2.94279         0.002847     -0.002881      0.002565
     -3.38303      2.23112     -9.40917        -0.068569     -0.060885      0.017715
      2.25227      0.57863     -7.21159         0.013469     -0.001689      0.008104
      0.57007     -6.73151    -11.02703        -0.070587      0.062835     -0.046917
     -5.15435      1.91293     -5.98832         0.001599     -0.007542      0.002365
     -1.93323     -9.75250     -2.49113         0.004745     -0.000247      0.000568
     -2.03390     -0.63812    -11.49753         0.004122     -0.004359      0.005612
     -1.49189     -0.79670     -0.11561        -0.017439     -0.005060      0.000616
      2.42596     -8.27453    -10.12341         0.308154     -0.011220      0.010770
      0.14212     -3.61147     -8.47199        -0.013865      0.016932      0.016016
      2.65401    -10.52022     -3.98912        -0.015739      0.000643     -0.018162
     -1.53901     -5.31269     -1.42125         0.002122     -0.002747     -0.014441
     -4.48803     -3.67667     -5.27436         0.006278     -0.008643      0.007873
 -----------------------------------------------------------------------------------
    total drift:                                0.003645     -0.000067      0.001704
```

## Frequencies at the wave vectors that the supercell holds, in THz

Further known sources of error: the phonons' missing dipole–dipole term.
